# Phonons of Ba2ZrPbO6 in DFT: Ba12Zr2Ti2Si3Ge3Pb2O36

Calculated with VASP (r²SCAN+rVV10) and phonopy.

## The displacements

| Run | Atom | Displacement (Å) | Energy above the undisplaced cell (meV) | Restoring force over displacement (eV/Å²) | Electronic steps |
| --- | --- | --- | --- | --- | --- |
| 1 | O 1 | −0.0115 −0.0134 −0.0094 | 1.62 | 6.298 | 10 |
| 2 | O 1 | −0.0057 −0.0167 0.0094 | 3.23 | 14.370 | 10 |
| 3 | O 1 | −0.0116 0.0133 0.0094 | 1.76 | 6.797 | 10 |
| 4 | O 7 | −0.0115 −0.0134 −0.0094 | 1.66 | 6.364 | 10 |
| 5 | O 7 | −0.0057 −0.0167 0.0094 | 1.67 | 6.324 | 10 |
| 6 | O 7 | −0.0116 0.0133 0.0094 | 1.67 | 6.642 | 10 |
| 7 | O 13 | −0.0115 −0.0134 −0.0094 | 3.26 | 14.441 | 10 |
| 8 | O 13 | −0.0057 −0.0167 0.0094 | 1.70 | 6.651 | 10 |
| 9 | O 13 | −0.0116 0.0133 0.0094 | 3.20 | 14.221 | 10 |
| 10 | Zr 37 | −0.0115 −0.0134 −0.0094 | 4.61 | 21.276 | 10 |
| 11 | Zr 37 | −0.0057 −0.0167 0.0094 | 4.57 | 21.149 | 10 |
| 12 | Zr 37 | −0.0116 0.0133 0.0094 | 4.51 | 20.960 | 10 |
| 13 | Ba 43 | −0.0115 −0.0134 −0.0094 | 1.43 | 5.423 | 10 |
| 14 | Ba 43 | −0.0057 −0.0167 0.0094 | 1.52 | 5.811 | 10 |
| 15 | Ba 43 | −0.0116 0.0133 0.0094 | 1.56 | 6.035 | 10 |
| 16 | Pb 55 | −0.0115 −0.0134 −0.0094 | 4.80 | 22.237 | 9 |
| 17 | Pb 55 | −0.0057 −0.0167 0.0094 | 4.84 | 22.402 | 10 |
| 18 | Pb 55 | −0.0116 0.0133 0.0094 | 4.87 | 22.561 | 9 |
| 19 | O 1 | 0.0115 0.0134 0.0094 | 1.62 | 6.320 | 10 |
| 20 | O 1 | 0.0057 0.0167 −0.0094 | 3.27 | 14.594 | 10 |
| 21 | O 1 | 0.0116 −0.0133 −0.0094 | 1.67 | 6.804 | 10 |
| 22 | O 7 | 0.0115 0.0134 0.0094 | 1.61 | 6.410 | 10 |
| 23 | O 7 | 0.0057 0.0167 −0.0094 | 1.57 | 6.328 | 10 |
| 24 | O 7 | 0.0116 −0.0133 −0.0094 | 1.69 | 6.636 | 10 |
| 25 | O 13 | 0.0115 0.0134 0.0094 | 3.21 | 14.351 | 10 |
| 26 | O 13 | 0.0057 0.0167 −0.0094 | 1.67 | 6.609 | 10 |
| 27 | O 13 | 0.0116 −0.0133 −0.0094 | 3.20 | 14.258 | 10 |
| 28 | Ba 43 | 0.0115 0.0134 0.0094 | 1.44 | 5.399 | 10 |
| 29 | Ba 43 | 0.0057 0.0167 −0.0094 | 1.51 | 5.719 | 10 |
| 30 | Ba 43 | 0.0116 −0.0133 −0.0094 | 1.56 | 5.997 | 10 |
| 31 | Zr 37 | 0.0115 0.0134 0.0094 | 4.61 | 21.278 | 10 |
| 32 | Zr 37 | 0.0057 0.0167 −0.0094 | 4.57 | 21.152 | 10 |
| 33 | Zr 37 | 0.0116 −0.0133 −0.0094 | 4.51 | 20.963 | 10 |
| 34 | Pb 55 | 0.0115 0.0134 0.0094 | 4.80 | 22.239 | 10 |
| 35 | Pb 55 | 0.0057 0.0167 −0.0094 | 4.84 | 22.402 | 10 |
| 36 | Pb 55 | 0.0116 −0.0133 −0.0094 | 4.87 | 22.561 | 9 |

## The run that the report quotes

```
DAV:   4    -0.118534576420E+04    0.12621E-01   -0.12868E-01  8664   0.173E+00    0.545E-01
DAV:   5    -0.118534573915E+04    0.25048E-04   -0.13681E-02  7888   0.554E-01    0.160E-01
DAV:   6    -0.118534561802E+04    0.12113E-03   -0.17678E-03  8592   0.206E-01    0.762E-02
DAV:   7    -0.118534556295E+04    0.55066E-04   -0.32269E-04  8240   0.815E-02    0.199E-02
DAV:   8    -0.118534556749E+04   -0.45341E-05   -0.56896E-05  7824   0.402E-02    0.149E-02
DAV:   9    -0.118534556542E+04    0.20682E-05   -0.90021E-06  5168   0.143E-02    0.719E-03
DAV:  10    -0.118534556513E+04    0.29385E-06   -0.38248E-06  4264   0.120E-02
   1 F= -.11853456E+04 E0= -.11853456E+04  d E =-.158903E-69
```

```
  FREE ENERGIE OF THE ION-ELECTRON SYSTEM (eV)
  ---------------------------------------------------
  free  energy   TOTEN  =     -1185.34556513 eV

  energy  without entropy=    -1185.34556513  energy(sigma->0) =    -1185.34556513
 POSITION                                       TOTAL-FORCE (eV/Angst)
 -----------------------------------------------------------------------------------
     -7.36149     -4.51014      6.14226        -0.003413     -0.002421      0.005528
     -7.33268    -11.42426      1.25719         0.007069      0.005148      0.000999
    -10.33543     -6.23895      1.25858         0.014449      0.007069     -0.012627
     -4.36535     -6.24125      1.25930         0.001828      0.002535     -0.008926
     -7.36811     -1.05593      1.26069        -0.002913     -0.002553      0.001195
     -1.39803     -1.05823      1.26141        -0.058283     -0.065472      0.060673
    -10.29211     -4.32702      5.97742         0.005040      0.002176      0.005029
    -10.26329    -11.24115      1.09235        -0.003988      0.006916     -0.000440
     -7.32479      0.85599      5.97953        -0.001540      0.013840     -0.015927
     -7.29597     -6.05813      1.09446        -0.003157      0.004280     -0.007304
    -10.29873     -0.87282      1.09584         0.019810     -0.030248      0.025058
     -4.32865     -0.87511      1.09656         0.013834     -0.001603      0.003237
     -8.91098     -3.39060      8.39278        -0.004817     -0.041482     -0.008919
     -8.88216    -10.30473      3.50771         0.002361      0.004380      0.005344
    -11.88492     -5.11941      3.50910         0.007568      0.018592      0.000243
     -5.91484     -5.12171      3.50982        -0.003211      0.007787      0.001750
     -8.91759      0.06360      3.51121        -0.001523     -0.004616     -0.005191
     -8.88878     -6.85052     -1.37386         0.005749     -0.009447     -0.011801
     -6.01869      1.67210      1.37031         0.000704      0.002514      0.004587
     -5.98987     -5.24202     -3.51476        -0.006709     -0.042832     -0.008343
     -6.01207     -1.78211      6.25189         0.004069     -0.011029     -0.012500
     -5.98326     -8.69623      1.36682        -0.003156     -0.006358     -0.006058
     -8.98601     -3.51092      1.36821        -0.004920      0.005955      0.000984
     -3.01594     -3.51322      1.36893         0.006015      0.016790     -0.000504
     -7.56818      2.79164      3.62083         0.002115      0.007576      0.002969
     -7.53936     -4.12248     -1.26424        -0.008322      0.000027      0.007429
    -13.50282     -7.57439      3.61662        -0.053264     -0.056816      0.053985
     -7.53275     -7.57669      3.61734        -0.007897     -0.000173      0.003050
    -10.53550     -2.39138      3.61873        -0.003213      0.004887     -0.006998
     -4.56542     -2.39368      3.61945         0.009555      0.009420     -0.010691
     -4.63756      2.60852      3.78568        -0.004626      0.002212      0.002770
     -4.60874     -4.30560     -1.09939         0.004490     -0.002500      0.008219
    -10.57220     -7.75751      3.78147         0.013074     -0.006181      0.006275
     -4.60213     -7.75981      3.78219         0.017638     -0.034897      0.027623
     -7.60488     -2.57450      3.78357        -0.003699     -0.000363     -0.004166
     -7.57606     -9.48862     -1.10150        -0.002108      0.009185     -0.012933
     -5.98448      3.45936      2.44181        -0.000586     -0.023899     -0.019889
     -5.95566     -3.45476     -2.44326        -0.000647     -0.024225     -0.019959
    -11.91912     -6.90667      2.43760        -0.054955     -0.025840      0.042957
     -5.94905     -6.90897      2.43832         0.022267     -0.011109      0.021228
     -8.95180     -1.72366      2.43971         0.022018     -0.011026      0.021064
     -2.98173     -1.72596      2.44043        -0.055551     -0.026022      0.043354
     -8.96133      1.72851      1.22122        -0.020571     -0.001498     -0.018741
     -2.99126      1.72621      1.22195         0.005563      0.011624     -0.008861
     -8.95471     -1.72570      6.10280         0.005367      0.013832      0.023616
     -8.92590     -8.63983      1.21773        -0.002015     -0.000563      0.003654
    -11.92865     -3.45451      1.21912         0.005798     -0.047594      0.013458
     -5.95858     -3.45681      1.21984        -0.000731     -0.003153     -0.000057
    -11.90960    -10.35883      3.65608         0.005770      0.011834     -0.008957
     -5.93952    -10.36113      3.65680        -0.020231     -0.001226     -0.019216
     -8.94227     -5.17582      3.65819        -0.000319     -0.003021     -0.000414
     -2.97220     -5.17812      3.65891         0.005991     -0.046435      0.012826
     -5.97495      0.00720      3.66030        -0.001621     -0.000471      0.003343
     -5.94614     -6.90692     -1.22477         0.005863      0.014181      0.023425
     -0.00572     -0.01669      0.00943         0.127629      0.373099     -0.212702
     -5.97007      0.00230     -0.00072        -0.005767      0.006542     -0.011181
     -5.93464    -10.36603     -0.00421        -0.002191     -0.007925      0.004095
     -5.96346     -3.45191      4.88086         0.003271     -0.000699      0.004649
     -2.96732     -5.18302     -0.00211        -0.002273     -0.008006      0.003992
     -8.93739     -5.18072     -0.00283         0.003313     -0.000699      0.004697
 -----------------------------------------------------------------------------------
    total drift:                                0.000016      0.000292     -0.000381
```

## Frequencies at the wave vectors that the supercell holds, in THz

(0.500, 0.000, 0.000): 2.17 2.24 2.46 2.53 2.64 2.67 3.70 3.91 4.20 4.35 4.61 4.80 4.85 5.87 6.29 6.35 7.28 7.49 8.48 8.66 8.84 9.14 11.42 11.60 13.64 13.72 16.88 16.99 20.75 22.17

(0.000, −0.333, 0.333): 2.24 2.38 2.42 2.52 2.64 2.76 3.41 3.79 4.27 4.58 4.90 5.27 5.53 5.89 6.62 7.04 7.32 8.00 8.10 8.51 8.76 9.01 11.63 11.70 13.96 15.64 16.08 16.81 20.53 22.04

(0.500, 0.333, −0.333): 2.36 2.41 2.56 2.64 2.72 2.76 3.63 3.66 4.39 4.42 4.68 5.39 5.90 6.09 6.78 6.87 7.28 7.68 8.04 8.69 8.90 9.02 11.53 11.56 14.10 15.35 16.33 16.77 20.52 22.03

Further known sources of error: the phonons' missing dipole–dipole term.
